# Phonons of S42 in DFT: BeXe5Cl12

Calculated with VASP (r²SCAN+rVV10) and phonopy.

## The displacements

| Run | Atom | Displacement (Å) | Energy above the undisplaced cell (meV) | Restoring force over displacement (eV/Å²) | Electronic steps |
| --- | --- | --- | --- | --- | --- |
| 1 | Be 1 | 0.0200 −0.0000 −0.0003 | 2.33 | 11.705 | 11 |
| 2 | Be 1 | 0.0003 0.0200 0.0003 | 1.53 | 7.603 | 11 |
| 3 | Be 1 | 0.0020 0.0055 0.0191 | 1.56 | 7.838 | 11 |
| 4 | Be 3 | 0.0200 −0.0000 −0.0003 | 2.37 | 11.763 | 11 |
| 5 | Be 3 | 0.0003 0.0200 0.0003 | 1.56 | 7.828 | 11 |
| 6 | Be 3 | 0.0020 0.0055 0.0191 | 1.56 | 7.871 | 11 |
| 7 | Cl 5 | 0.0200 −0.0000 −0.0003 | 1.36 | 6.860 | 11 |
| 8 | Cl 5 | 0.0003 0.0200 0.0003 | 2.45 | 11.434 | 11 |
| 9 | Cl 5 | 0.0020 0.0055 0.0191 | 0.83 | 3.833 | 11 |
| 10 | Cl 7 | 0.0200 −0.0000 −0.0003 | 1.35 | 6.937 | 11 |
| 11 | Cl 7 | 0.0003 0.0200 0.0003 | 0.46 | 2.082 | 11 |
| 12 | Cl 7 | 0.0020 0.0055 0.0191 | 1.70 | 9.364 | 11 |
| 13 | Cl 9 | 0.0200 −0.0000 −0.0003 | 1.43 | 7.023 | 11 |
| 14 | Cl 9 | 0.0003 0.0200 0.0003 | 0.38 | 2.081 | 11 |
| 15 | Cl 9 | 0.0020 0.0055 0.0191 | 2.20 | 9.985 | 11 |
| 16 | Cl 11 | 0.0200 −0.0000 −0.0003 | 1.32 | 6.651 | 11 |
| 17 | Cl 11 | 0.0003 0.0200 0.0003 | 1.96 | 10.552 | 11 |
| 18 | Cl 11 | 0.0020 0.0055 0.0191 | 0.69 | 3.768 | 11 |
| 19 | Cl 13 | 0.0200 −0.0000 −0.0003 | 1.87 | 8.403 | 11 |
| 20 | Cl 13 | 0.0003 0.0200 0.0003 | 1.50 | 6.840 | 11 |
| 21 | Cl 13 | 0.0020 0.0055 0.0191 | 1.07 | 4.635 | 11 |
| 22 | Cl 15 | 0.0200 −0.0000 −0.0003 | 1.73 | 8.950 | 11 |
| 23 | Cl 15 | 0.0003 0.0200 0.0003 | 0.99 | 5.936 | 11 |
| 24 | Cl 15 | 0.0020 0.0055 0.0191 | 0.74 | 4.589 | 11 |
| 25 | Cl 17 | 0.0200 −0.0000 −0.0003 | 1.10 | 6.190 | 11 |
| 26 | Cl 17 | 0.0003 0.0200 0.0003 | 1.43 | 5.962 | 11 |
| 27 | Cl 17 | 0.0020 0.0055 0.0191 | 0.99 | 5.674 | 11 |
| 28 | Cl 19 | 0.0200 −0.0000 −0.0003 | 1.29 | 5.822 | 11 |
| 29 | Cl 19 | 0.0003 0.0200 0.0003 | 1.09 | 5.552 | 11 |
| 30 | Cl 19 | 0.0020 0.0055 0.0191 | 1.16 | 5.329 | 11 |
| 31 | Cl 21 | 0.0200 −0.0000 −0.0003 | 1.77 | 9.658 | 11 |
| 32 | Cl 21 | 0.0003 0.0200 0.0003 | 0.74 | 4.342 | 11 |
| 33 | Cl 21 | 0.0020 0.0055 0.0191 | 1.01 | 5.719 | 11 |
| 34 | Cl 23 | 0.0200 −0.0000 −0.0003 | 2.23 | 10.470 | 11 |
| 35 | Cl 23 | 0.0003 0.0200 0.0003 | 0.44 | 5.314 | 11 |
| 36 | Cl 23 | 0.0020 0.0055 0.0191 | 0.41 | 1.199 | 11 |
| 37 | Cl 25 | 0.0200 −0.0000 −0.0003 | 2.29 | 10.568 | 11 |
| 38 | Cl 25 | 0.0003 0.0200 0.0003 | 1.29 | 4.306 | 11 |
| 39 | Cl 25 | 0.0020 0.0055 0.0191 | −0.09 | 1.322 | 11 |
| 40 | Cl 27 | 0.0200 −0.0000 −0.0003 | 1.27 | 4.977 | 11 |
| 41 | Cl 27 | 0.0003 0.0200 0.0003 | 2.42 | 10.590 | 11 |
| 42 | Cl 27 | 0.0020 0.0055 0.0191 | 0.25 | 0.710 | 11 |
| 43 | Cl 29 | 0.0200 −0.0000 −0.0003 | 0.73 | 4.954 | 11 |
| 44 | Cl 29 | 0.0003 0.0200 0.0003 | 2.01 | 11.310 | 11 |
| 45 | Cl 29 | 0.0020 0.0055 0.0191 | 0.18 | 0.903 | 11 |
| 46 | Cl 31 | 0.0200 −0.0000 −0.0003 | 1.81 | 10.186 | 11 |
| 47 | Cl 31 | 0.0003 0.0200 0.0003 | 0.46 | 4.374 | 11 |
| 48 | Cl 31 | 0.0020 0.0055 0.0191 | 0.58 | 1.284 | 11 |
| 49 | Cl 33 | 0.0200 −0.0000 −0.0003 | 2.15 | 11.518 | 11 |
| 50 | Cl 33 | 0.0003 0.0200 0.0003 | 1.43 | 5.322 | 11 |
| 51 | Cl 33 | 0.0020 0.0055 0.0191 | 0.00 | 0.663 | 11 |
| 52 | Cl 35 | 0.0200 −0.0000 −0.0003 | 2.04 | 9.165 | 11 |
| 53 | Cl 35 | 0.0003 0.0200 0.0003 | 0.88 | 4.075 | 11 |
| 54 | Cl 35 | 0.0020 0.0055 0.0191 | 1.36 | 6.056 | 11 |
| 55 | Cl 37 | 0.0200 −0.0000 −0.0003 | 2.16 | 10.893 | 11 |
| 56 | Cl 37 | 0.0003 0.0200 0.0003 | 1.56 | 4.901 | 11 |
| 57 | Cl 37 | 0.0020 0.0055 0.0191 | 0.14 | 1.234 | 11 |
| 58 | Cl 39 | 0.0200 −0.0000 −0.0003 | 2.32 | 12.095 | 11 |
| 59 | Cl 39 | 0.0003 0.0200 0.0003 | 0.66 | 4.663 | 11 |
| 60 | Cl 39 | 0.0020 0.0055 0.0191 | 0.27 | 0.932 | 11 |
| 61 | Cl 41 | 0.0200 −0.0000 −0.0003 | 1.84 | 9.366 | 11 |
| 62 | Cl 41 | 0.0003 0.0200 0.0003 | 1.41 | 5.722 | 11 |
| 63 | Cl 41 | 0.0020 0.0055 0.0191 | 0.20 | 1.859 | 11 |
| 64 | Cl 43 | 0.0200 −0.0000 −0.0003 | 1.87 | 8.842 | 11 |
| 65 | Cl 43 | 0.0003 0.0200 0.0003 | 0.94 | 5.695 | 11 |
| 66 | Cl 43 | 0.0020 0.0055 0.0191 | 0.37 | 1.439 | 11 |
| 67 | Cl 45 | 0.0200 −0.0000 −0.0003 | 0.91 | 6.151 | 11 |
| 68 | Cl 45 | 0.0003 0.0200 0.0003 | 1.60 | 9.641 | 11 |
| 69 | Cl 45 | 0.0020 0.0055 0.0191 | 0.29 | 1.488 | 11 |
| 70 | Cl 47 | 0.0200 −0.0000 −0.0003 | 1.71 | 6.430 | 11 |
| 71 | Cl 47 | 0.0003 0.0200 0.0003 | 1.87 | 9.254 | 11 |
| 72 | Cl 47 | 0.0020 0.0055 0.0191 | 0.25 | 0.925 | 11 |
| 73 | Cl 49 | 0.0200 −0.0000 −0.0003 | 2.86 | 12.102 | 11 |
| 74 | Cl 49 | 0.0003 0.0200 0.0003 | 0.12 | 0.621 | 11 |
| 75 | Cl 49 | 0.0020 0.0055 0.0191 | 1.15 | 7.682 | 11 |
| 76 | Cl 51 | 0.0200 −0.0000 −0.0003 | 2.13 | 12.901 | 11 |
| 77 | Cl 51 | 0.0003 0.0200 0.0003 | 0.09 | 0.362 | 11 |
| 78 | Cl 51 | 0.0020 0.0055 0.0191 | 1.96 | 8.037 | 11 |
| 79 | Xe 53 | 0.0200 −0.0000 −0.0003 | 0.15 | 0.728 | 11 |
| 80 | Xe 53 | 0.0003 0.0200 0.0003 | 0.21 | 0.624 | 11 |
| 81 | Xe 53 | 0.0020 0.0055 0.0191 | 0.25 | 0.966 | 11 |
| 82 | Xe 55 | 0.0200 −0.0000 −0.0003 | 0.13 | 0.750 | 11 |
| 83 | Xe 55 | 0.0003 0.0200 0.0003 | 0.11 | 0.661 | 11 |
| 84 | Xe 55 | 0.0020 0.0055 0.0191 | 0.09 | 0.601 | 11 |
| 85 | Xe 57 | 0.0200 −0.0000 −0.0003 | 0.19 | 0.881 | 11 |
| 86 | Xe 57 | 0.0003 0.0200 0.0003 | 0.23 | 0.763 | 11 |
| 87 | Xe 57 | 0.0020 0.0055 0.0191 | 0.15 | 0.717 | 11 |
| 88 | Xe 59 | 0.0200 −0.0000 −0.0003 | 0.06 | 0.638 | 11 |
| 89 | Xe 59 | 0.0003 0.0200 0.0003 | 0.17 | 1.092 | 11 |
| 90 | Xe 59 | 0.0020 0.0055 0.0191 | 0.22 | 0.919 | 11 |
| 91 | Xe 61 | 0.0200 −0.0000 −0.0003 | 0.12 | 0.645 | 11 |
| 92 | Xe 61 | 0.0003 0.0200 0.0003 | 0.19 | 0.708 | 11 |
| 93 | Xe 61 | 0.0020 0.0055 0.0191 | 0.12 | 0.611 | 11 |
| 94 | Xe 63 | 0.0200 −0.0000 −0.0003 | 0.14 | 0.630 | 11 |
| 95 | Xe 63 | 0.0003 0.0200 0.0003 | 0.10 | 0.620 | 11 |
| 96 | Xe 63 | 0.0020 0.0055 0.0191 | 0.19 | 0.814 | 11 |
| 97 | Xe 65 | 0.0200 −0.0000 −0.0003 | 0.12 | 0.897 | 11 |
| 98 | Xe 65 | 0.0003 0.0200 0.0003 | 0.12 | 1.191 | 11 |
| 99 | Xe 65 | 0.0020 0.0055 0.0191 | 0.22 | 0.789 | 11 |
| 100 | Xe 67 | 0.0200 −0.0000 −0.0003 | 0.15 | 0.682 | 11 |
| 101 | Xe 67 | 0.0003 0.0200 0.0003 | 0.09 | 0.765 | 11 |
| 102 | Xe 67 | 0.0020 0.0055 0.0191 | 0.08 | 0.584 | 11 |
| 103 | Xe 69 | 0.0200 −0.0000 −0.0003 | 0.08 | 0.370 | 11 |
| 104 | Xe 69 | 0.0003 0.0200 0.0003 | 0.15 | 0.594 | 11 |
| 105 | Xe 69 | 0.0020 0.0055 0.0191 | 0.13 | 0.742 | 11 |
| 106 | Xe 71 | 0.0200 −0.0000 −0.0003 | 0.13 | 0.768 | 11 |
| 107 | Xe 71 | 0.0003 0.0200 0.0003 | 0.25 | 0.872 | 11 |
| 108 | Xe 71 | 0.0020 0.0055 0.0191 | 0.09 | 0.687 | 11 |
| 109 | Be 1 | −0.0200 0.0000 0.0003 | 2.34 | 11.706 | 11 |
| 110 | Be 1 | −0.0003 −0.0200 −0.0003 | 1.50 | 7.601 | 11 |
| 111 | Be 1 | −0.0020 −0.0055 −0.0191 | 1.59 | 7.923 | 11 |
| 112 | Be 3 | −0.0200 0.0000 0.0003 | 2.33 | 11.761 | 11 |
| 113 | Be 3 | −0.0003 −0.0200 −0.0003 | 1.57 | 7.851 | 11 |
| 114 | Be 3 | −0.0020 −0.0055 −0.0191 | 1.57 | 7.775 | 11 |
| 115 | Cl 5 | −0.0200 0.0000 0.0003 | 1.37 | 6.837 | 11 |
| 116 | Cl 5 | −0.0003 −0.0200 −0.0003 | 2.01 | 10.879 | 11 |
| 117 | Cl 5 | −0.0020 −0.0055 −0.0191 | 0.71 | 3.909 | 11 |
| 118 | Cl 7 | −0.0200 0.0000 0.0003 | 1.42 | 6.898 | 11 |
| 119 | Cl 7 | −0.0003 −0.0200 −0.0003 | 0.39 | 2.200 | 11 |
| 120 | Cl 7 | −0.0020 −0.0055 −0.0191 | 2.14 | 9.861 | 11 |
| 121 | Cl 9 | −0.0200 0.0000 0.0003 | 1.37 | 7.034 | 11 |
| 122 | Cl 9 | −0.0003 −0.0200 −0.0003 | 0.43 | 2.003 | 11 |
| 123 | Cl 9 | −0.0020 −0.0055 −0.0191 | 1.72 | 9.652 | 11 |
| 124 | Cl 11 | −0.0200 0.0000 0.0003 | 1.33 | 6.631 | 11 |
| 125 | Cl 11 | −0.0003 −0.0200 −0.0003 | 2.36 | 11.111 | 11 |
| 126 | Cl 11 | −0.0020 −0.0055 −0.0191 | 0.84 | 3.880 | 11 |
| 127 | Cl 13 | −0.0200 0.0000 0.0003 | 1.57 | 8.815 | 11 |
| 128 | Cl 13 | −0.0003 −0.0200 −0.0003 | 1.21 | 6.730 | 11 |
| 129 | Cl 13 | −0.0020 −0.0055 −0.0191 | 0.79 | 4.666 | 11 |
| 130 | Cl 15 | −0.0200 0.0000 0.0003 | 1.76 | 8.537 | 11 |
| 131 | Cl 15 | −0.0003 −0.0200 −0.0003 | 1.45 | 6.236 | 11 |
| 132 | Cl 15 | −0.0020 −0.0055 −0.0191 | 1.11 | 4.622 | 11 |
| 133 | Cl 17 | −0.0200 0.0000 0.0003 | 1.39 | 6.200 | 11 |
| 134 | Cl 17 | −0.0003 −0.0200 −0.0003 | 0.92 | 5.795 | 11 |
| 135 | Cl 17 | −0.0020 −0.0055 −0.0191 | 1.30 | 5.788 | 11 |
| 136 | Cl 19 | −0.0200 0.0000 0.0003 | 1.03 | 5.753 | 11 |
| 137 | Cl 19 | −0.0003 −0.0200 −0.0003 | 1.16 | 5.695 | 11 |
| 138 | Cl 19 | −0.0020 −0.0055 −0.0191 | 0.94 | 5.226 | 11 |
| 139 | Cl 21 | −0.0200 0.0000 0.0003 | 2.00 | 9.179 | 11 |
| 140 | Cl 21 | −0.0003 −0.0200 −0.0003 | 0.99 | 4.243 | 11 |
| 141 | Cl 21 | −0.0020 −0.0055 −0.0191 | 1.30 | 5.817 | 11 |
| 142 | Cl 23 | −0.0200 0.0000 0.0003 | 2.09 | 11.143 | 11 |
| 143 | Cl 23 | −0.0003 −0.0200 −0.0003 | 1.69 | 5.396 | 11 |
| 144 | Cl 23 | −0.0020 −0.0055 −0.0191 | 0.05 | 1.095 | 11 |
| 145 | Cl 25 | −0.0200 0.0000 0.0003 | 1.82 | 9.995 | 11 |
| 146 | Cl 25 | −0.0003 −0.0200 −0.0003 | 0.42 | 4.278 | 11 |
| 147 | Cl 25 | −0.0020 −0.0055 −0.0191 | 0.59 | 1.229 | 11 |
| 148 | Cl 27 | −0.0200 0.0000 0.0003 | 0.73 | 4.981 | 11 |
| 149 | Cl 27 | −0.0003 −0.0200 −0.0003 | 1.93 | 11.136 | 11 |
| 150 | Cl 27 | −0.0020 −0.0055 −0.0191 | 0.05 | 0.727 | 11 |
| 151 | Cl 29 | −0.0200 0.0000 0.0003 | 1.27 | 5.005 | 11 |
| 152 | Cl 29 | −0.0003 −0.0200 −0.0003 | 2.40 | 10.708 | 11 |
| 153 | Cl 29 | −0.0020 −0.0055 −0.0191 | 0.19 | 0.968 | 11 |
| 154 | Cl 31 | −0.0200 0.0000 0.0003 | 2.39 | 10.876 | 11 |
| 155 | Cl 31 | −0.0003 −0.0200 −0.0003 | 1.30 | 4.404 | 11 |
| 156 | Cl 31 | −0.0020 −0.0055 −0.0191 | −0.04 | 1.440 | 11 |
| 157 | Cl 33 | −0.0200 0.0000 0.0003 | 2.32 | 10.794 | 11 |
| 158 | Cl 33 | −0.0003 −0.0200 −0.0003 | 0.71 | 5.350 | 11 |
| 159 | Cl 33 | −0.0020 −0.0055 −0.0191 | 0.23 | 0.489 | 11 |
| 160 | Cl 35 | −0.0200 0.0000 0.0003 | 1.73 | 9.687 | 11 |
| 161 | Cl 35 | −0.0003 −0.0200 −0.0003 | 0.73 | 3.988 | 11 |
| 162 | Cl 35 | −0.0020 −0.0055 −0.0191 | 1.02 | 5.874 | 11 |
| 163 | Cl 37 | −0.0200 0.0000 0.0003 | 2.34 | 11.646 | 11 |
| 164 | Cl 37 | −0.0003 −0.0200 −0.0003 | 0.39 | 4.849 | 11 |
| 165 | Cl 37 | −0.0020 −0.0055 −0.0191 | 0.37 | 1.293 | 11 |
| 166 | Cl 39 | −0.0200 0.0000 0.0003 | 2.37 | 11.337 | 11 |
| 167 | Cl 39 | −0.0003 −0.0200 −0.0003 | 1.23 | 4.749 | 11 |
| 168 | Cl 39 | −0.0020 −0.0055 −0.0191 | 0.15 | 1.155 | 11 |
| 169 | Cl 41 | −0.0200 0.0000 0.0003 | 1.81 | 8.852 | 11 |
| 170 | Cl 41 | −0.0003 −0.0200 −0.0003 | 0.86 | 5.590 | 11 |
| 171 | Cl 41 | −0.0020 −0.0055 −0.0191 | 0.51 | 1.674 | 11 |
| 172 | Cl 43 | −0.0200 0.0000 0.0003 | 1.75 | 9.298 | 11 |
| 173 | Cl 43 | −0.0003 −0.0200 −0.0003 | 1.34 | 5.730 | 11 |
| 174 | Cl 43 | −0.0020 −0.0055 −0.0191 | 0.23 | 1.573 | 11 |
| 175 | Cl 45 | −0.0200 0.0000 0.0003 | 1.54 | 6.044 | 11 |
| 176 | Cl 45 | −0.0003 −0.0200 −0.0003 | 2.17 | 9.182 | 11 |
| 177 | Cl 45 | −0.0020 −0.0055 −0.0191 | 0.28 | 1.314 | 11 |
| 178 | Cl 47 | −0.0200 0.0000 0.0003 | 0.91 | 6.627 | 11 |
| 179 | Cl 47 | −0.0003 −0.0200 −0.0003 | 1.94 | 9.770 | 11 |
| 180 | Cl 47 | −0.0020 −0.0055 −0.0191 | 0.11 | 0.893 | 11 |
| 181 | Cl 49 | −0.0200 0.0000 0.0003 | 2.13 | 12.847 | 11 |
| 182 | Cl 49 | −0.0003 −0.0200 −0.0003 | 0.13 | 0.606 | 11 |
| 183 | Cl 49 | −0.0020 −0.0055 −0.0191 | 1.97 | 7.969 | 11 |
| 184 | Cl 51 | −0.0200 0.0000 0.0003 | 2.88 | 12.178 | 11 |
| 185 | Cl 51 | −0.0003 −0.0200 −0.0003 | 0.07 | 0.401 | 11 |
| 186 | Cl 51 | −0.0020 −0.0055 −0.0191 | 1.18 | 7.690 | 11 |
| 187 | Xe 53 | −0.0200 0.0000 0.0003 | 0.13 | 0.709 | 11 |
| 188 | Xe 53 | −0.0003 −0.0200 −0.0003 | 0.05 | 0.637 | 11 |
| 189 | Xe 53 | −0.0020 −0.0055 −0.0191 | 0.14 | 0.957 | 11 |
| 190 | Xe 55 | −0.0200 0.0000 0.0003 | 0.18 | 0.769 | 11 |
| 191 | Xe 55 | −0.0003 −0.0200 −0.0003 | 0.16 | 0.677 | 11 |
| 192 | Xe 55 | −0.0020 −0.0055 −0.0191 | 0.15 | 0.609 | 11 |
| 193 | Xe 57 | −0.0200 0.0000 0.0003 | 0.16 | 0.862 | 11 |
| 194 | Xe 57 | −0.0003 −0.0200 −0.0003 | 0.07 | 0.754 | 11 |
| 195 | Xe 57 | −0.0020 −0.0055 −0.0191 | 0.14 | 0.721 | 11 |
| 196 | Xe 59 | −0.0200 0.0000 0.0003 | 0.19 | 0.632 | 11 |
| 197 | Xe 59 | −0.0003 −0.0200 −0.0003 | 0.27 | 1.097 | 11 |
| 198 | Xe 59 | −0.0020 −0.0055 −0.0191 | 0.15 | 0.935 | 11 |
| 199 | Xe 61 | −0.0200 0.0000 0.0003 | 0.14 | 0.660 | 11 |
| 200 | Xe 61 | −0.0003 −0.0200 −0.0003 | 0.10 | 0.720 | 11 |
| 201 | Xe 61 | −0.0020 −0.0055 −0.0191 | 0.12 | 0.623 | 11 |
| 202 | Xe 63 | −0.0200 0.0000 0.0003 | 0.12 | 0.627 | 11 |
| 203 | Xe 63 | −0.0003 −0.0200 −0.0003 | 0.15 | 0.626 | 11 |
| 204 | Xe 63 | −0.0020 −0.0055 −0.0191 | 0.13 | 0.794 | 11 |
| 205 | Xe 65 | −0.0200 0.0000 0.0003 | 0.24 | 0.872 | 11 |
| 206 | Xe 65 | −0.0003 −0.0200 −0.0003 | 0.35 | 1.185 | 11 |
| 207 | Xe 65 | −0.0020 −0.0055 −0.0191 | 0.09 | 0.787 | 11 |
| 208 | Xe 67 | −0.0200 0.0000 0.0003 | 0.13 | 0.679 | 11 |
| 209 | Xe 67 | −0.0003 −0.0200 −0.0003 | 0.22 | 0.775 | 11 |
| 210 | Xe 67 | −0.0020 −0.0055 −0.0191 | 0.16 | 0.589 | 11 |
| 211 | Xe 69 | −0.0200 0.0000 0.0003 | 0.07 | 0.374 | 11 |
| 212 | Xe 69 | −0.0003 −0.0200 −0.0003 | 0.09 | 0.596 | 11 |
| 213 | Xe 69 | −0.0020 −0.0055 −0.0191 | 0.17 | 0.757 | 11 |
| 214 | Xe 71 | −0.0200 0.0000 0.0003 | 0.17 | 0.756 | 11 |
| 215 | Xe 71 | −0.0003 −0.0200 −0.0003 | 0.10 | 0.870 | 11 |
| 216 | Xe 71 | −0.0020 −0.0055 −0.0191 | 0.20 | 0.704 | 11 |

## The run that the report quotes

```
DAV:   5    -0.786919920626E+03    0.34208E-03   -0.26263E-03   760   0.873E-02    0.131E-01
DAV:   6    -0.786919840843E+03    0.79783E-04   -0.37460E-04   760   0.452E-02    0.487E-02
DAV:   7    -0.786919803630E+03    0.37212E-04   -0.21838E-04   848   0.348E-02    0.216E-02
DAV:   8    -0.786919796819E+03    0.68113E-05   -0.15766E-04   752   0.197E-02    0.205E-02
DAV:   9    -0.786919790965E+03    0.58541E-05   -0.11575E-05   728   0.699E-03    0.126E-02
DAV:  10    -0.786919776643E+03    0.14322E-04   -0.10051E-05   664   0.145E-02    0.435E-03
DAV:  11    -0.786919775152E+03    0.14916E-05   -0.18731E-05   664   0.665E-03
   1 F= -.78691978E+03 E0= -.78691978E+03  d E =-.383958E-15
```

```
  FREE ENERGIE OF THE ION-ELECTRON SYSTEM (eV)
  ---------------------------------------------------
  free  energy   TOTEN  =      -786.91977515 eV

  energy  without entropy=     -786.91977515  energy(sigma->0) =     -786.91977515
 POSITION                                       TOTAL-FORCE (eV/Angst)
 -----------------------------------------------------------------------------------
      1.28514     10.32859      8.15016        -0.002075     -0.000354      0.001709
      6.49453     10.32073      8.07453         0.001362     -0.000670      0.000299
      3.88610     10.31298      8.12420        -0.001108      0.000476      0.000391
      9.09549     10.30512      8.04856         0.000949      0.000262      0.002397
      2.57560      8.78830      7.87559         0.000661     -0.010655     -0.000100
      7.78499      8.78044      7.79995        -0.000197     -0.010106     -0.000503
      5.22312     10.07920      9.63827         0.002375     -0.002290      0.011763
     10.43252     10.07134      9.56263         0.003621     -0.003144      0.010994
      5.16081     10.57660      6.57187        -0.002036      0.002150     -0.012354
     10.37020     10.56875      6.49623        -0.001691      0.002253     -0.013560
      2.60155     11.85717      8.43002         0.000896      0.009316      0.001179
      7.81094     11.84931      8.35439        -0.000286      0.009422      0.001063
      3.48539      2.71498      8.08231        -0.008467     -0.006744     -0.004996
      8.69478      2.70712      8.00668        -0.008872     -0.006444     -0.004826
      2.09809      3.89708      8.91931         0.001603      0.010806      0.006850
      7.30749      3.88923      8.84368         0.002232      0.010227      0.006632
      3.13270      7.52182      0.94153         0.007507     -0.012792      0.010130
      8.34209      7.51396      0.86590         0.007607     -0.012807      0.010075
      3.79353     13.41928     16.28981        -0.006714      0.001230     -0.004972
      9.00292     13.41142     16.21417        -0.006691      0.001280     -0.005051
      6.12253      6.00964     14.12322         0.007573      0.005666      0.005513
     11.33193      6.00179     14.04759         0.006864      0.007517      0.004699
      0.91110      5.86419      1.96378        -0.005765      0.031344     -0.017904
      6.12049      5.85633      1.88814        -0.005923      0.031213     -0.017718
      6.09075     14.63813     14.67377        -0.009820     -0.022181      0.025956
     11.30014     14.63028     14.59813        -0.009886     -0.022194      0.025993
      5.67351     15.78276      6.55875        -0.013578     -0.013443     -0.000107
     10.88291     15.77490      6.48311        -0.013617     -0.013392     -0.000076
      4.65742     14.26709      7.37501         0.013108      0.012316     -0.004618
      9.86681     14.25923      7.29938         0.013128      0.012264     -0.004603
      2.42073     15.58692     13.86760         0.012349      0.021139     -0.023899
      7.63012     15.57906     13.79197         0.012284      0.021207     -0.023880
      4.51773      4.77519      2.44155         0.006675     -0.018658      0.011320
      9.72712      4.76733      2.36591         0.006533     -0.018756      0.011359
      2.32848      5.07448     13.14390        -0.008632     -0.003471     -0.006918
      7.53787      5.06663     13.06826        -0.009070     -0.003897     -0.006674
      3.69080      7.81299      4.51539         0.002166     -0.029907      0.013174
      8.90019      7.80513      4.43976         0.002153     -0.029904      0.013182
      2.02272      8.85324      4.08190         0.003542      0.013899     -0.008967
      7.23211      8.84538      4.00626         0.003558      0.013874     -0.008998
      5.88170     14.08201     10.77718         0.001170     -0.012996      0.012859
     11.09109     14.07415     10.70155         0.000767     -0.013291      0.013146
      2.08227     15.17258      9.92747        -0.004547      0.010957     -0.006664
      7.29167     15.16472      9.85184        -0.004842      0.010767     -0.006497
      4.84827      4.80990      6.36070         0.016034      0.015129     -0.005803
     10.05766      4.80204      6.28507         0.016103      0.015191     -0.005938
      0.74577      6.27604      5.62072        -0.020468     -0.000038     -0.001998
      5.95517      6.26818      5.54509        -0.020402      0.000037     -0.002026
      3.98657      8.48753     12.75989         0.230587     -0.011667      0.201348
      9.19596      8.47967     12.68425        -0.019740      0.000290      0.022765
      2.38755      8.56574     11.60142        -0.240340      0.010760     -0.201634
      7.57694      8.55792     11.52608         0.021136     -0.001013     -0.020231
      6.43816     10.25056     14.85449         0.001523     -0.002380      0.000640
     11.64755     10.24270     14.77886         0.000550     -0.004906     -0.003079
      4.99808     15.18460      2.32172         0.001029      0.001300      0.001098
     10.20747     15.17674      2.24609         0.001038      0.001285      0.001119
      2.23582      2.83447      4.28871        -0.000266     -0.004011      0.000700
      7.44521      2.82661      4.21307        -0.000268     -0.004009      0.000697
      5.11143      6.19509      9.91754         0.003534      0.001883     -0.002462
     10.32082      6.18723      9.84190         0.004878      0.003152     -0.001524
      3.87969      7.42044     16.49511         0.000389     -0.001755      0.001210
      9.08908      7.41258     16.41947         0.000420     -0.001807      0.001032
      2.36105     12.88818      4.61909        -0.000134      0.001449     -0.002377
      7.57045     12.88032      4.54346        -0.000131      0.001449     -0.002380
      3.64533     12.28794     12.37720         0.003468      0.005514     -0.003797
      8.85472     12.28008     12.30157         0.003345      0.006025     -0.004040
      4.93064     10.73550      2.08346        -0.000561      0.003236      0.000504
     10.14003     10.72764      2.00782        -0.000559      0.003235      0.000512
      4.16260     17.93849     16.38713        -0.000086     -0.001342      0.000892
      9.37200     17.93063     16.31150        -0.000089     -0.001334      0.000885
      4.72570     17.50123     12.12328         0.001057     -0.003516      0.003565
      9.93509     17.49337     12.04764         0.001084     -0.003646      0.003525
 -----------------------------------------------------------------------------------
    total drift:                                0.002687     -0.006722     -0.004125
```

## Frequencies at the wave vectors that the supercell holds, in THz

(0.500, 0.000, 0.000): 1.11i 0.54i 0.37i 0.27 0.42 0.47 0.57 0.59 0.62 0.66 0.71 0.72 0.76 0.81 0.82 0.83 0.87 0.90 0.95 0.96 0.99 1.03 1.06 1.10 1.12 1.14 1.17 1.21 1.23 1.25 1.27 1.31 1.34 1.35 1.36 1.39 1.44 1.45 1.46 1.51 1.51 1.53 1.54 1.56 1.65 1.68 1.71 1.75 1.81 1.82 1.83 1.86 1.95 1.99 2.02 2.03 2.10 2.16 2.20 2.21 2.23 2.27 2.30 2.35 2.43 2.47 2.48 2.52 2.56 2.68 2.71 2.78 2.83 2.87 2.92 3.05 3.06 3.14 3.20 3.21 3.24 3.31 3.38 3.57 3.79 3.92 5.27 5.34 6.34 6.38 9.74 9.80 12.94 13.04 14.77 14.91 15.09 15.13 15.18 15.29 15.52 15.69 16.04 16.05 17.68 17.70 18.99 19.05
